# Powder patterns and thermal motion: LaYb2Ge3F19, polymorph S25

DFT here is VASP in r²SCAN+rVV10.

The nominal charges in LaYb2Ge3F19 are La +3, Yb +2, Ge +4 and F -1.

Conventional cell of polymorph S25 at 300 K, from DFT's static cell and the learned potential's expansion by zero-point and thermal motion together
| Space group | a (Å) | b | c | α (°) | β | γ |
| --- | --- | --- | --- | --- | --- | --- |
| P1 | 5.365 | 7.876 | 9.114 | 107.3 | 106.6 | 95.5 |

Its highest X-ray peaks from 2θ = 3.1° to 70°, simulated for a wavelength of 1.5406 Å and lines 0.12° wide, each given by the reflection that adds the most at its top, and how far the learned potential's own cell would shift that
| h k l | d (Å) | 2θ (°) | Peak's height (highest = 100) | Shift in 2θ (°) |
| --- | --- | --- | --- | --- |
| 0 0 1 | 8.213 | 10.76 | 28 | 0.00 |
| 1 0 −2 | 3.871 | 22.96 | 100 | −0.16 |
| 1 0 1 | 3.776 | 23.54 | 38 | −0.07 |
| 0 2 0 | 3.686 | 24.13 | 46 | −0.11 |
| 1 −2 1 | 3.163 | 28.19 | 29 | −0.17 |
| 1 1 1 | 3.009 | 29.66 | 29 | −0.07 |

Mean square displacements in S25 at 300 K, in the learned potential (Å²)
| F | Ge | La | Yb |
| --- | --- | --- | --- |
| 0.0154 | 0.0107 | 0.0077 | 0.0071 |

Limits and warnings
Texture, absorption, anomalous scattering and diffuse scattering are left out.
The neutron pattern is the nuclei's alone, with no magnetic lines.
No separate long-range electric term is added to the phonons, so the splitting of longitudinal from transverse optical modes is missing at Γ and rough near it.


DFT did not finish relaxing S25, so its peaks' angles, and their shifts in the learned potential's cell, are for a cell that isn't
  at DFT's minimum.